# A search under pressure: Li2Cr2AsBr5

DFT here is VASP in r²SCAN+rVV10.

P1 at 10 GPa, as DFT relaxed it:
C2/m; a 21.527, b 3.548, c 9.693, α 90.0, β 97.2, γ 90.0
Li 4i 0.314 0.000 0.085
Li 4i 0.366 0.000 0.822
Cr 4i 0.118 0.000 0.480
Cr 4i 0.057 0.000 0.748
As 4i 0.450 0.000 0.435
Br 4i 0.300 0.500 0.900
Br 4i 0.173 0.000 0.726
Br 4i 0.431 0.000 0.063
Br 4i 0.442 0.500 0.756
Br 4i 0.309 0.000 0.587
Li has 6 Br at 2.46–2.57 Å; Cr has 6 As/Br at 2.48–2.54 Å; As–As contacts of 2.35 Å.

VASP's OSZICAR for P1 at 10 GPa, and the stress from its OUTCAR, to which the script adds a correction for the finite basis (the Pulay stress):
       N       E                     dE             d eps       ncg     rms          rms(c)
DAV:   1     0.378403040439E+04    0.37840E+04   -0.67222E+04 14848   0.420E+03
DAV:   2     0.736575559413E+03   -0.30475E+04   -0.28268E+04 13864   0.161E+03
DAV:   3    -0.137152042638E+03   -0.87373E+03   -0.81296E+03 16904   0.597E+02
DAV:   4    -0.297483407226E+03   -0.16033E+03   -0.15246E+03 18176   0.306E+02
DAV:   5    -0.316673340771E+03   -0.19190E+02   -0.18531E+02 19240   0.112E+02
DAV:   6    -0.318508369812E+03   -0.18350E+01   -0.17428E+01 18240   0.267E+01    0.414E+01
DAV:   7    -0.260374156633E+03    0.58134E+02   -0.70256E+01 17136   0.110E+02    0.196E+01
DAV:   8    -0.262810907966E+03   -0.24368E+01   -0.13783E+01 18152   0.253E+01    0.166E+01
DAV:   9    -0.263089020624E+03   -0.27811E+00   -0.22545E+00 17896   0.169E+01    0.978E+00
DAV:  10    -0.262866478729E+03    0.22254E+00   -0.15218E+00 18784   0.951E+00    0.479E+00
DAV:  11    -0.262971825388E+03   -0.10535E+00   -0.59739E-01 18280   0.527E+00    0.226E+00
DAV:  12    -0.262976489992E+03   -0.46646E-02   -0.57260E-02 17888   0.269E+00    0.102E+00
DAV:  13    -0.262967016150E+03    0.94738E-02   -0.30212E-02 18728   0.244E+00    0.480E-01
DAV:  14    -0.262964255170E+03    0.27610E-02   -0.12566E-02 16456   0.635E-01    0.296E-01
DAV:  15    -0.262963886395E+03    0.36877E-03   -0.43469E-03 17520   0.871E-01    0.118E-01
DAV:  16    -0.262963956805E+03   -0.70409E-04   -0.60776E-04 17144   0.206E-01    0.757E-02
DAV:  17    -0.262964013711E+03   -0.56906E-04   -0.33306E-04 15712   0.110E-01    0.336E-02
DAV:  18    -0.262964081987E+03   -0.68276E-04   -0.18056E-04 15448   0.773E-02    0.155E-02
DAV:  19    -0.262964096065E+03   -0.14078E-04   -0.85266E-06  8800   0.335E-02    0.105E-02
DAV:  20    -0.262964111426E+03   -0.15362E-04   -0.61305E-06  7696   0.432E-02    0.329E-03
DAV:  21    -0.262964120748E+03   -0.93219E-05   -0.62444E-06  7624   0.312E-02    0.181E-03
DAV:  22    -0.262964120015E+03    0.73318E-06   -0.41718E-06  7504   0.355E-02
   1 F= -.26296412E+03 E0= -.26296412E+03  d E =-.787360E-15  mag=    14.0002
  in kB      95.20108    93.72095    95.02348    -0.00000    -0.00000     0.18540
  external pressure =       94.65 kB  Pullay stress =        0.00 kB

P2 at 10 GPa, as DFT relaxed it:
Cm; a 21.749, b 3.571, c 9.570, α 90.0, β 97.2, γ 90.0
Li 2a 0.200 0.500 0.914
Li 2a 0.324 0.000 0.043
Li 2a 0.140 0.500 0.178
Li 2a 0.269 0.000 0.350
Cr 2a 0.393 0.500 0.525
Cr 2a 0.120 0.000 0.488
Cr 2a 0.453 0.500 0.248
Cr 2a 0.060 0.000 0.755
As 2a 0.054 0.500 0.572
As 2a 0.458 0.000 0.434
Br 2a 0.210 0.000 0.106
Br 2a 0.337 0.500 0.267
Br 2a 0.078 0.500 0.942
Br 2a 0.067 0.000 0.245
Br 2a 0.198 0.500 0.423
Br 2a 0.307 0.500 0.884
Br 2a 0.449 0.500 0.763
Br 2a 0.438 0.000 0.061
Br 2a 0.320 0.000 0.593
Br 2a 0.177 0.000 0.732
Li has 6 Br at 2.34–2.78 Å; Cr has 6 As/Br at 2.43–2.62 Å; As–As contacts of 2.34 Å.

VASP's OSZICAR for P2 at 10 GPa, and the stress from its OUTCAR, to which the script adds a correction for the finite basis (the Pulay stress):
       N       E                     dE             d eps       ncg     rms          rms(c)
DAV:   1     0.380524852842E+04    0.38052E+04   -0.66905E+04 14760   0.424E+03
DAV:   2     0.736331435814E+03   -0.30689E+04   -0.28499E+04 13920   0.160E+03
DAV:   3    -0.137197437250E+03   -0.87353E+03   -0.81463E+03 17040   0.598E+02
DAV:   4    -0.297207261015E+03   -0.16001E+03   -0.15132E+03 18120   0.303E+02
DAV:   5    -0.316458591784E+03   -0.19251E+02   -0.18515E+02 19240   0.113E+02
DAV:   6    -0.318389001494E+03   -0.19304E+01   -0.18379E+01 18280   0.267E+01    0.424E+01
DAV:   7    -0.259429777375E+03    0.58959E+02   -0.67075E+01 16904   0.116E+02    0.202E+01
DAV:   8    -0.262239887159E+03   -0.28101E+01   -0.19092E+01 18440   0.321E+01    0.170E+01
DAV:   9    -0.262617739437E+03   -0.37785E+00   -0.21321E+00 17952   0.185E+01    0.123E+01
DAV:  10    -0.262376768023E+03    0.24097E+00   -0.19759E+00 17616   0.141E+01    0.628E+00
DAV:  11    -0.262479409998E+03   -0.10264E+00   -0.91451E-01 18496   0.940E+00    0.300E+00
DAV:  12    -0.262517579904E+03   -0.38170E-01   -0.11658E-01 18872   0.287E+00    0.143E+00
DAV:  13    -0.262504406877E+03    0.13173E-01   -0.39951E-02 18384   0.361E+00    0.635E-01
DAV:  14    -0.262501351752E+03    0.30551E-02   -0.20015E-02 18968   0.154E+00    0.438E-01
DAV:  15    -0.262499260077E+03    0.20917E-02   -0.95936E-03 16776   0.115E+00    0.157E-01
DAV:  16    -0.262499370714E+03   -0.11064E-03   -0.23059E-03 17960   0.435E-01    0.988E-02
DAV:  17    -0.262499353706E+03    0.17008E-04   -0.35128E-04 17728   0.221E-01    0.563E-02
DAV:  18    -0.262499389900E+03   -0.36194E-04   -0.22632E-04 16216   0.896E-02    0.284E-02
DAV:  19    -0.262499432994E+03   -0.43093E-04   -0.11055E-04 14880   0.762E-02    0.162E-02
DAV:  20    -0.262499431317E+03    0.16763E-05   -0.62841E-06  8120   0.446E-02
   1 F= -.26249943E+03 E0= -.26249943E+03  d E =-.266720E-12  mag=    13.9995
  in kB      95.20606    94.18418    95.32095     0.00000     0.00000     0.00820
  external pressure =       94.90 kB  Pullay stress =        0.00 kB

P3 at 10 GPa, as DFT relaxed it:
Cm; a 21.737, b 3.560, c 9.643, α 90.0, β 98.3, γ 90.0
Li 2a 0.193 0.500 0.943
Li 2a 0.246 0.500 0.667
Li 2a 0.134 0.500 0.173
Li 2a 0.364 0.000 0.833
Cr 2a 0.385 0.500 0.504
Cr 2a 0.115 0.000 0.481
Cr 2a 0.443 0.500 0.236
Cr 2a 0.053 0.000 0.744
As 2a 0.048 0.500 0.561
As 2a 0.450 0.000 0.419
Br 2a 0.204 0.000 0.114
Br 2a 0.331 0.500 0.261
Br 2a 0.072 0.500 0.932
Br 2a 0.058 0.000 0.240
Br 2a 0.190 0.500 0.417
Br 2a 0.300 0.500 0.903
Br 2a 0.440 0.500 0.748
Br 2a 0.434 0.000 0.053
Br 2a 0.311 0.000 0.577
Br 2a 0.171 0.000 0.733
Li has 6 Br at 2.40–2.69 Å; Cr has 6 As/Br at 2.46–2.59 Å; As–As contacts of 2.35 Å.

VASP's OSZICAR for P3 at 10 GPa, and the stress from its OUTCAR, to which the script adds a correction for the finite basis (the Pulay stress):
       N       E                     dE             d eps       ncg     rms          rms(c)
DAV:   1     0.381686574765E+04    0.38169E+04   -0.66897E+04 14752   0.423E+03
DAV:   2     0.740253426037E+03   -0.30766E+04   -0.28547E+04 13816   0.160E+03
DAV:   3    -0.135848991904E+03   -0.87610E+03   -0.81515E+03 16952   0.597E+02
DAV:   4    -0.297404372345E+03   -0.16156E+03   -0.15328E+03 18176   0.306E+02
DAV:   5    -0.316604680531E+03   -0.19200E+02   -0.18558E+02 19360   0.112E+02
DAV:   6    -0.318413842615E+03   -0.18092E+01   -0.17256E+01 18024   0.251E+01    0.416E+01
DAV:   7    -0.259787488396E+03    0.58626E+02   -0.67423E+01 16880   0.122E+02    0.205E+01
DAV:   8    -0.262202314272E+03   -0.24148E+01   -0.21717E+01 18368   0.353E+01    0.169E+01
DAV:   9    -0.262559223493E+03   -0.35691E+00   -0.25390E+00 18400   0.180E+01    0.133E+01
DAV:  10    -0.262331702086E+03    0.22752E+00   -0.22716E+00 17624   0.170E+01    0.665E+00
DAV:  11    -0.262426321276E+03   -0.94619E-01   -0.11286E+00 18360   0.108E+01    0.335E+00
DAV:  12    -0.262451767056E+03   -0.25446E-01   -0.16111E-01 18272   0.375E+00    0.176E+00
DAV:  13    -0.262440064905E+03    0.11702E-01   -0.50072E-02 18432   0.341E+00    0.822E-01
DAV:  14    -0.262434541794E+03    0.55231E-02   -0.23851E-02 18696   0.201E+00    0.427E-01
DAV:  15    -0.262432771852E+03    0.17699E-02   -0.87487E-03 17512   0.681E-01    0.251E-01
DAV:  16    -0.262432570703E+03    0.20115E-03   -0.34300E-03 17176   0.726E-01    0.113E-01
DAV:  17    -0.262432656522E+03   -0.85819E-04   -0.59109E-04 17656   0.358E-01    0.682E-02
DAV:  18    -0.262432660154E+03   -0.36318E-05   -0.19078E-04 16960   0.118E-01    0.445E-02
DAV:  19    -0.262432719074E+03   -0.58920E-04   -0.14836E-04 15968   0.100E-01    0.164E-02
DAV:  20    -0.262432727967E+03   -0.88929E-05   -0.25677E-05 10568   0.496E-02    0.855E-03
DAV:  21    -0.262432740877E+03   -0.12910E-04   -0.99019E-06  8272   0.350E-02    0.410E-03
DAV:  22    -0.262432748023E+03   -0.71465E-05   -0.41271E-06  7552   0.329E-02    0.227E-03
DAV:  23    -0.262432751584E+03   -0.35611E-05   -0.31550E-06  7184   0.265E-02
   1 F= -.26243275E+03 E0= -.26243274E+03  d E =-.246493E-04  mag=    14.0001
  in kB      96.22374    95.02108    96.22863     0.00000     0.00000     0.22354
  external pressure =       95.82 kB  Pullay stress =        0.00 kB

S634 at 10 GPa, as DFT relaxed it:
P1; a 6.068, b 7.052, c 9.553, α 110.9, β 102.7, γ 90.1
Li 0.758 0.397 0.470
Li 0.376 0.302 0.791
Li 0.787 0.887 0.443
Li 0.274 0.622 0.443
Cr 0.653 0.229 0.119
Cr 0.148 0.959 0.126
Cr 0.890 0.069 0.800
Cr 0.396 0.800 0.803
As 0.772 0.910 0.962
As 0.269 0.116 0.963
Br 0.777 0.396 0.958
Br 0.273 0.638 0.965
Br 0.048 0.786 0.286
Br 0.552 0.562 0.291
Br 0.483 0.466 0.625
Br 0.992 0.221 0.621
Br 0.045 0.293 0.289
Br 0.545 0.059 0.289
Br 0.490 0.971 0.626
Br 0.992 0.726 0.636
Li has 6 As/Br at 2.36–2.70 Å; Cr has 6 As/Br at 2.39–2.56 Å.

VASP's OSZICAR for S634 at 10 GPa, and the stress from its OUTCAR, to which the script adds a correction for the finite basis (the Pulay stress):
       N       E                     dE             d eps       ncg     rms          rms(c)
DAV:   1     0.383012953930E+04    0.38301E+04   -0.66581E+04 17312   0.425E+03
DAV:   2     0.751763181854E+03   -0.30784E+04   -0.28562E+04 16320   0.160E+03
DAV:   3    -0.134483229376E+03   -0.88625E+03   -0.82430E+03 19984   0.607E+02
DAV:   4    -0.297673691615E+03   -0.16319E+03   -0.15474E+03 21232   0.309E+02
DAV:   5    -0.317108308259E+03   -0.19435E+02   -0.18871E+02 22944   0.116E+02
DAV:   6    -0.318795627978E+03   -0.16873E+01   -0.16190E+01 21384   0.249E+01    0.411E+01
DAV:   7    -0.259646647682E+03    0.59149E+02   -0.57504E+01 19984   0.123E+02    0.195E+01
DAV:   8    -0.261676571042E+03   -0.20299E+01   -0.20664E+01 21480   0.370E+01    0.164E+01
DAV:   9    -0.261919126358E+03   -0.24256E+00   -0.18572E+00 21752   0.189E+01    0.130E+01
DAV:  10    -0.261797969729E+03    0.12116E+00   -0.19874E+00 20648   0.142E+01    0.543E+00
DAV:  11    -0.261978029410E+03   -0.18006E+00   -0.80881E-01 21832   0.888E+00    0.237E+00
DAV:  12    -0.261978993733E+03   -0.96432E-03   -0.97016E-02 20248   0.563E+00    0.129E+00
DAV:  13    -0.261970894545E+03    0.80992E-02   -0.55851E-02 21432   0.330E+00    0.455E-01
DAV:  14    -0.261967185067E+03    0.37095E-02   -0.16190E-02 20456   0.132E+00    0.172E-01
DAV:  15    -0.261967418729E+03   -0.23366E-03   -0.71081E-03 21888   0.548E-01    0.891E-02
DAV:  16    -0.261967380947E+03    0.37782E-04   -0.55628E-04 18664   0.246E-01    0.686E-02
DAV:  17    -0.261967309559E+03    0.71388E-04   -0.24404E-04 19744   0.205E-01    0.255E-02
DAV:  18    -0.261967317540E+03   -0.79814E-05   -0.49812E-05 16056   0.922E-02    0.125E-02
DAV:  19    -0.261967316008E+03    0.15318E-05   -0.28411E-05 11144   0.506E-02
   1 F= -.26196732E+03 E0= -.26196732E+03  d E =-.105164E-16  mag=    11.9999
  in kB      95.07042    95.17613    95.42308    -0.03915    -0.02955    -0.08065
  external pressure =       95.22 kB  Pullay stress =        0.00 kB

CrAs at 10 GPa, as DFT relaxed it:
Pnma; a 5.568, b 3.500, c 6.093, α 90.0, β 90.0, γ 90.0
Cr 4c 0.996 0.250 0.216
As 4c 0.286 0.250 0.919
Cr has 6 As at 2.43–2.51 Å.

VASP's OSZICAR for CrAs at 10 GPa, and the stress from its OUTCAR, to which the script adds a correction for the finite basis (the Pulay stress):
       N       E                     dE             d eps       ncg     rms          rms(c)
DAV:   1     0.347148506678E+04    0.34715E+04   -0.38282E+04 39976   0.808E+03
DAV:   2     0.805610441394E+03   -0.26659E+04   -0.25194E+04 38872   0.226E+03
DAV:   3    -0.226928257796E+02   -0.82830E+03   -0.78765E+03 46120   0.911E+02
DAV:   4    -0.148975926892E+03   -0.12628E+03   -0.11847E+03 52288   0.390E+02
DAV:   5    -0.163451821329E+03   -0.14476E+02   -0.13335E+02 49032   0.136E+02
DAV:   6    -0.165592757672E+03   -0.21409E+01   -0.20017E+01 51336   0.427E+01    0.404E+01
DAV:   7    -0.123371063339E+03    0.42222E+02   -0.59029E+01 47968   0.157E+02    0.157E+01
DAV:   8    -0.125315637553E+03   -0.19446E+01   -0.14647E+01 48944   0.366E+01    0.138E+01
DAV:   9    -0.125647505002E+03   -0.33187E+00   -0.13667E+00 45392   0.209E+01    0.107E+01
DAV:  10    -0.125659088248E+03   -0.11583E-01   -0.13425E+00 45600   0.149E+01    0.257E+00
DAV:  11    -0.125832322048E+03   -0.17323E+00   -0.36612E-01 47528   0.109E+01    0.145E+00
DAV:  12    -0.125828714342E+03    0.36077E-02   -0.40353E-02 47696   0.367E+00    0.711E-01
DAV:  13    -0.125827947850E+03    0.76649E-03   -0.12252E-02 50816   0.192E+00    0.212E-01
DAV:  14    -0.125828373422E+03   -0.42557E-03   -0.16700E-03 49608   0.517E-01    0.983E-02
DAV:  15    -0.125828511487E+03   -0.13807E-03   -0.41806E-04 50040   0.265E-01    0.749E-02
DAV:  16    -0.125828516599E+03   -0.51115E-05   -0.10394E-04 44328   0.172E-01    0.352E-02
DAV:  17    -0.125828524821E+03   -0.82221E-05   -0.19701E-05 31888   0.636E-02    0.185E-02
DAV:  18    -0.125828529827E+03   -0.50058E-05   -0.14027E-05 28952   0.599E-02    0.323E-03
DAV:  19    -0.125828527811E+03    0.20153E-05   -0.43028E-06 22904   0.365E-02
   1 F= -.12582853E+03 E0= -.12582263E+03  d E =-.118027E-01  mag=    10.3050
  in kB      82.31288    83.57552    83.68093     0.00000     0.00000     0.00000
  external pressure =       83.19 kB  Pullay stress =        0.00 kB

CrBr3 at 10 GPa, as DFT relaxed it:
R-3; a 5.966, b 5.966, c 16.495, α 90.0, β 90.0, γ 120.0
Cr 6c 0.000 0.000 0.166
Br 18f 0.335 0.001 0.081
Cr has 6 Br at 2.43–2.44 Å.

VASP's OSZICAR for CrBr3 at 10 GPa, and the stress from its OUTCAR, to which the script adds a correction for the finite basis (the Pulay stress):
       N       E                     dE             d eps       ncg     rms          rms(c)
DAV:   1     0.754130009431E+03    0.75413E+03   -0.37857E+04 13152   0.174E+03
DAV:   2    -0.463475359312E+02   -0.80048E+03   -0.75325E+03 14744   0.747E+02
DAV:   3    -0.141465477639E+03   -0.95118E+02   -0.91921E+02 15528   0.242E+02
DAV:   4    -0.145056014617E+03   -0.35905E+01   -0.35479E+01 14232   0.445E+01
DAV:   5    -0.145178357905E+03   -0.12234E+00   -0.12158E+00 13984   0.134E+01
DAV:   6    -0.145186317679E+03   -0.79598E-02   -0.79374E-02 14544   0.248E+00    0.237E+01
DAV:   7    -0.118545995076E+03    0.26640E+02   -0.25635E+01 13752   0.101E+02    0.115E+01
DAV:   8    -0.118834109675E+03   -0.28811E+00   -0.47534E+00 15576   0.417E+01    0.999E+00
DAV:   9    -0.118955274747E+03   -0.12117E+00   -0.36116E-01 14048   0.179E+01    0.723E+00
DAV:  10    -0.118934162594E+03    0.21112E-01   -0.68562E-01 14688   0.130E+01    0.208E+00
DAV:  11    -0.119020553199E+03   -0.86391E-01   -0.10221E-01 14256   0.620E+00    0.137E+00
DAV:  12    -0.119016426667E+03    0.41265E-02   -0.18873E-02 14520   0.439E+00    0.554E-01
DAV:  13    -0.119016809570E+03   -0.38290E-03   -0.43699E-03 12784   0.592E-01    0.167E-01
DAV:  14    -0.119016298266E+03    0.51130E-03   -0.17907E-03 15288   0.100E+00    0.101E-01
DAV:  15    -0.119016293673E+03    0.45930E-05   -0.24400E-04 12448   0.160E-01    0.462E-02
DAV:  16    -0.119016288593E+03    0.50804E-05   -0.37461E-05 12792   0.959E-02    0.332E-02
DAV:  17    -0.119016293532E+03   -0.49394E-05   -0.88622E-06  8544   0.935E-02    0.673E-03
DAV:  18    -0.119016295596E+03   -0.20641E-05   -0.81035E-06  7824   0.395E-02
   1 F= -.11901630E+03 E0= -.11901630E+03  d E =-.310936E-55  mag=     6.0000
  in kB      95.64643    95.64643    95.41448     0.00006    -0.00000     0.00000
  external pressure =       95.57 kB  Pullay stress =        0.00 kB

LiBr at 10 GPa, as DFT relaxed it:
Fm-3m; a 5.071, b 5.071, c 5.071, α 90.0, β 90.0, γ 90.0
Li 4b 0.500 0.000 0.000
Br 4a 0.000 0.000 0.000
Li has 6 Br at 2.54 Å.

VASP's OSZICAR for LiBr at 10 GPa, and the stress from its OUTCAR, to which the script adds a correction for the finite basis (the Pulay stress):
       N       E                     dE             d eps       ncg     rms          rms(c)
DAV:   1    -0.204129596440E+02   -0.20413E+02   -0.27041E-01  1856   0.189E+00    0.716E-01
DAV:   2    -0.204146482615E+02   -0.16886E-02   -0.66228E-03  2704   0.329E-01    0.413E-01
DAV:   3    -0.204161664865E+02   -0.15182E-02   -0.34488E-04  1920   0.104E-01    0.136E-02
DAV:   4    -0.204162046240E+02   -0.38137E-04   -0.49872E-06  2688   0.113E-02    0.788E-03
DAV:   5    -0.204162129204E+02   -0.82964E-05   -0.30683E-06  2112   0.939E-03    0.175E-03
DAV:   6    -0.204162055916E+02    0.73288E-05   -0.43863E-08  1808   0.872E-04    0.446E-04
DAV:   7    -0.204162066537E+02   -0.10621E-05   -0.83049E-09  1312   0.433E-04    0.206E-04
DAV:   8    -0.204162063424E+02    0.31130E-06   -0.79872E-10  1200   0.202E-04
   1 F= -.20416206E+02 E0= -.20416206E+02  d E =-.782087E-18
  in kB      97.66219    97.66219    97.66219     0.00000     0.00000     0.00000
  external pressure =       97.66 kB  Pullay stress =        0.00 kB
